# Phonons of F1-4 in DFT: KV12Ag2Au9O36

Calculated with VASP (r²SCAN+rVV10) and phonopy.

## The displacements

| Run | Atom | Displacement (Å) | Energy above the undisplaced cell (meV) | Restoring force over displacement (eV/Å²) | Electronic steps |
| --- | --- | --- | --- | --- | --- |
| 1 | O 1 | 0.0200 0.0002 −0.0002 | 3.21 | 16.239 | 18 |
| 2 | O 1 | 0.0031 0.0198 −0.0002 | 4.15 | 19.801 | 18 |
| 3 | O 1 | 0.0044 0.0001 0.0195 | 3.20 | 16.091 | 18 |
| 4 | O 2 | 0.0200 0.0002 −0.0002 | 5.01 | 24.381 | 17 |
| 5 | O 2 | 0.0031 0.0198 −0.0002 | 4.26 | 21.212 | 18 |
| 6 | O 2 | 0.0044 0.0001 0.0195 | 2.92 | 14.139 | 17 |
| 7 | O 3 | 0.0200 0.0002 −0.0002 | 3.22 | 15.576 | 18 |
| 8 | O 3 | 0.0031 0.0198 −0.0002 | 2.90 | 14.405 | 19 |
| 9 | O 3 | 0.0044 0.0001 0.0195 | 2.79 | 14.097 | 18 |
| 10 | O 4 | 0.0200 0.0002 −0.0002 | 2.52 | 13.246 | 18 |
| 11 | O 4 | 0.0031 0.0198 −0.0002 | 2.39 | 12.863 | 18 |
| 12 | O 4 | 0.0044 0.0001 0.0195 | 4.90 | 24.475 | 18 |
| 13 | O 5 | 0.0200 0.0002 −0.0002 | 2.72 | 13.307 | 17 |
| 14 | O 5 | 0.0031 0.0198 −0.0002 | 2.68 | 12.995 | 17 |
| 15 | O 5 | 0.0044 0.0001 0.0195 | 5.19 | 26.371 | 19 |
| 16 | O 6 | 0.0200 0.0002 −0.0002 | 2.93 | 15.686 | 18 |
| 17 | O 6 | 0.0031 0.0198 −0.0002 | 2.83 | 14.558 | 18 |
| 18 | O 6 | 0.0044 0.0001 0.0195 | 2.72 | 13.432 | 19 |
| 19 | O 7 | 0.0200 0.0002 −0.0002 | 4.36 | 22.904 | 18 |
| 20 | O 7 | 0.0031 0.0198 −0.0002 | 3.97 | 20.170 | 18 |
| 21 | O 7 | 0.0044 0.0001 0.0195 | 2.91 | 15.201 | 18 |
| 22 | O 8 | 0.0200 0.0002 −0.0002 | 3.40 | 16.876 | 18 |
| 23 | O 8 | 0.0031 0.0198 −0.0002 | 3.97 | 20.798 | 18 |
| 24 | O 8 | 0.0044 0.0001 0.0195 | 3.04 | 15.371 | 18 |
| 25 | O 9 | 0.0200 0.0002 −0.0002 | 3.03 | 14.626 | 18 |
| 26 | O 9 | 0.0031 0.0198 −0.0002 | 3.23 | 15.202 | 20 |
| 27 | O 9 | 0.0044 0.0001 0.0195 | 2.84 | 14.256 | 18 |
| 28 | O 10 | 0.0200 0.0002 −0.0002 | 2.92 | 13.941 | 18 |
| 29 | O 10 | 0.0031 0.0198 −0.0002 | 2.69 | 14.037 | 18 |
| 30 | O 10 | 0.0044 0.0001 0.0195 | 6.34 | 31.640 | 18 |
| 31 | O 11 | 0.0200 0.0002 −0.0002 | 2.48 | 13.317 | 18 |
| 32 | O 11 | 0.0031 0.0198 −0.0002 | 2.68 | 13.359 | 17 |
| 33 | O 11 | 0.0044 0.0001 0.0195 | 7.06 | 34.881 | 18 |
| 34 | O 12 | 0.0200 0.0002 −0.0002 | 2.78 | 14.349 | 18 |
| 35 | O 12 | 0.0031 0.0198 −0.0002 | 2.83 | 14.902 | 18 |
| 36 | O 12 | 0.0044 0.0001 0.0195 | 2.69 | 13.455 | 20 |
| 37 | O 13 | 0.0200 0.0002 −0.0002 | 3.60 | 18.449 | 18 |
| 38 | O 13 | 0.0031 0.0198 −0.0002 | 3.41 | 17.587 | 18 |
| 39 | O 13 | 0.0044 0.0001 0.0195 | 3.40 | 16.209 | 18 |
| 40 | O 14 | 0.0200 0.0002 −0.0002 | 4.11 | 20.688 | 20 |
| 41 | O 14 | 0.0031 0.0198 −0.0002 | 4.49 | 23.238 | 17 |
| 42 | O 14 | 0.0044 0.0001 0.0195 | 3.03 | 15.032 | 18 |
| 43 | O 15 | 0.0200 0.0002 −0.0002 | 2.87 | 14.173 | 18 |
| 44 | O 15 | 0.0031 0.0198 −0.0002 | 3.55 | 16.274 | 18 |
| 45 | O 15 | 0.0044 0.0001 0.0195 | 2.72 | 13.888 | 18 |
| 46 | O 16 | 0.0200 0.0002 −0.0002 | 2.42 | 11.454 | 18 |
| 47 | O 16 | 0.0031 0.0198 −0.0002 | 3.20 | 16.966 | 18 |
| 48 | O 16 | 0.0044 0.0001 0.0195 | 5.47 | 26.966 | 18 |
| 49 | O 17 | 0.0200 0.0002 −0.0002 | 3.11 | 17.075 | 18 |
| 50 | O 17 | 0.0031 0.0198 −0.0002 | 2.02 | 11.031 | 18 |
| 51 | O 17 | 0.0044 0.0001 0.0195 | 6.15 | 31.876 | 18 |
| 52 | O 18 | 0.0200 0.0002 −0.0002 | 2.72 | 14.060 | 19 |
| 53 | O 18 | 0.0031 0.0198 −0.0002 | 2.66 | 13.444 | 20 |
| 54 | O 18 | 0.0044 0.0001 0.0195 | 2.59 | 12.346 | 18 |
| 55 | O 19 | 0.0200 0.0002 −0.0002 | 4.35 | 21.560 | 19 |
| 56 | O 19 | 0.0031 0.0198 −0.0002 | 4.25 | 22.221 | 19 |
| 57 | O 19 | 0.0044 0.0001 0.0195 | 2.87 | 14.509 | 19 |
| 58 | O 20 | 0.0200 0.0002 −0.0002 | 4.10 | 20.702 | 19 |
| 59 | O 20 | 0.0031 0.0198 −0.0002 | 3.65 | 17.647 | 19 |
| 60 | O 20 | 0.0044 0.0001 0.0195 | 3.00 | 14.646 | 17 |
| 61 | O 21 | 0.0200 0.0002 −0.0002 | 3.08 | 15.439 | 17 |
| 62 | O 21 | 0.0031 0.0198 −0.0002 | 2.73 | 13.650 | 18 |
| 63 | O 21 | 0.0044 0.0001 0.0195 | 2.87 | 14.871 | 19 |
| 64 | O 22 | 0.0200 0.0002 −0.0002 | 2.86 | 14.578 | 18 |
| 65 | O 22 | 0.0031 0.0198 −0.0002 | 2.84 | 13.472 | 18 |
| 66 | O 22 | 0.0044 0.0001 0.0195 | 6.41 | 32.228 | 18 |
| 67 | O 23 | 0.0200 0.0002 −0.0002 | 2.86 | 14.210 | 20 |
| 68 | O 23 | 0.0031 0.0198 −0.0002 | 3.13 | 15.778 | 17 |
| 69 | O 23 | 0.0044 0.0001 0.0195 | 6.52 | 32.926 | 18 |
| 70 | O 24 | 0.0200 0.0002 −0.0002 | 2.74 | 13.713 | 17 |
| 71 | O 24 | 0.0031 0.0198 −0.0002 | 2.98 | 15.014 | 18 |
| 72 | O 24 | 0.0044 0.0001 0.0195 | 2.91 | 13.952 | 18 |
| 73 | O 25 | 0.0200 0.0002 −0.0002 | 4.10 | 19.762 | 17 |
| 74 | O 25 | 0.0031 0.0198 −0.0002 | 3.30 | 17.053 | 17 |
| 75 | O 25 | 0.0044 0.0001 0.0195 | 2.98 | 15.427 | 18 |
| 76 | O 26 | 0.0200 0.0002 −0.0002 | 4.43 | 22.787 | 20 |
| 77 | O 26 | 0.0031 0.0198 −0.0002 | 4.77 | 23.443 | 18 |
| 78 | O 26 | 0.0044 0.0001 0.0195 | 2.71 | 13.436 | 18 |
| 79 | O 27 | 0.0200 0.0002 −0.0002 | 2.89 | 14.320 | 18 |
| 80 | O 27 | 0.0031 0.0198 −0.0002 | 2.69 | 13.725 | 18 |
| 81 | O 27 | 0.0044 0.0001 0.0195 | 2.49 | 13.176 | 18 |
| 82 | O 28 | 0.0200 0.0002 −0.0002 | 3.42 | 16.715 | 18 |
| 83 | O 28 | 0.0031 0.0198 −0.0002 | 2.36 | 11.260 | 18 |
| 84 | O 28 | 0.0044 0.0001 0.0195 | 5.96 | 29.666 | 18 |
| 85 | O 29 | 0.0200 0.0002 −0.0002 | 2.22 | 11.310 | 18 |
| 86 | O 29 | 0.0031 0.0198 −0.0002 | 3.63 | 17.398 | 19 |
| 87 | O 29 | 0.0044 0.0001 0.0195 | 5.74 | 28.955 | 18 |
| 88 | O 30 | 0.0200 0.0002 −0.0002 | 2.79 | 14.350 | 18 |
| 89 | O 30 | 0.0031 0.0198 −0.0002 | 3.08 | 16.407 | 19 |
| 90 | O 30 | 0.0044 0.0001 0.0195 | 2.67 | 13.255 | 18 |
| 91 | O 31 | 0.0200 0.0002 −0.0002 | 3.89 | 19.737 | 18 |
| 92 | O 31 | 0.0031 0.0198 −0.0002 | 4.36 | 21.880 | 20 |
| 93 | O 31 | 0.0044 0.0001 0.0195 | 3.19 | 16.007 | 18 |
| 94 | O 32 | 0.0200 0.0002 −0.0002 | 3.99 | 19.412 | 18 |
| 95 | O 32 | 0.0031 0.0198 −0.0002 | 3.79 | 18.351 | 18 |
| 96 | O 32 | 0.0044 0.0001 0.0195 | 2.86 | 15.306 | 18 |
| 97 | O 33 | 0.0200 0.0002 −0.0002 | 2.76 | 13.960 | 18 |
| 98 | O 33 | 0.0031 0.0198 −0.0002 | 3.05 | 15.119 | 18 |
| 99 | O 33 | 0.0044 0.0001 0.0195 | 2.86 | 14.716 | 18 |
| 100 | O 34 | 0.0200 0.0002 −0.0002 | 2.90 | 14.809 | 18 |
| 101 | O 34 | 0.0031 0.0198 −0.0002 | 3.30 | 16.357 | 18 |
| 102 | O 34 | 0.0044 0.0001 0.0195 | 6.13 | 30.058 | 20 |
| 103 | O 35 | 0.0200 0.0002 −0.0002 | 2.79 | 13.969 | 20 |
| 104 | O 35 | 0.0031 0.0198 −0.0002 | 2.33 | 12.899 | 18 |
| 105 | O 35 | 0.0044 0.0001 0.0195 | 7.22 | 35.312 | 20 |
| 106 | O 36 | 0.0200 0.0002 −0.0002 | 3.16 | 15.076 | 18 |
| 107 | O 36 | 0.0031 0.0198 −0.0002 | 2.70 | 13.276 | 18 |
| 108 | O 36 | 0.0044 0.0001 0.0195 | 2.97 | 14.094 | 18 |
| 109 | K 37 | 0.0200 0.0002 −0.0002 | 0.82 | 4.154 | 18 |
| 110 | K 37 | 0.0031 0.0198 −0.0002 | 0.87 | 4.384 | 18 |
| 111 | K 37 | 0.0044 0.0001 0.0195 | 0.56 | 2.885 | 18 |
| 112 | V 38 | 0.0200 0.0002 −0.0002 | 6.96 | 34.906 | 18 |
| 113 | V 38 | 0.0031 0.0198 −0.0002 | 8.63 | 44.769 | 18 |
| 114 | V 38 | 0.0044 0.0001 0.0195 | 9.59 | 47.948 | 18 |
| 115 | V 39 | 0.0200 0.0002 −0.0002 | 8.05 | 40.004 | 17 |
| 116 | V 39 | 0.0031 0.0198 −0.0002 | 7.86 | 39.118 | 27 |
| 117 | V 39 | 0.0044 0.0001 0.0195 | 9.63 | 47.507 | 17 |
| 118 | V 40 | 0.0200 0.0002 −0.0002 | 8.29 | 40.978 | 18 |
| 119 | V 40 | 0.0031 0.0198 −0.0002 | 7.66 | 37.442 | 18 |
| 120 | V 40 | 0.0044 0.0001 0.0195 | 9.69 | 48.489 | 18 |
| 121 | V 41 | 0.0200 0.0002 −0.0002 | 7.60 | 37.917 | 17 |
| 122 | V 41 | 0.0031 0.0198 −0.0002 | 7.62 | 38.112 | 18 |
| 123 | V 41 | 0.0044 0.0001 0.0195 | 10.21 | 51.052 | 18 |
| 124 | V 42 | 0.0200 0.0002 −0.0002 | 8.08 | 40.511 | 18 |
| 125 | V 42 | 0.0031 0.0198 −0.0002 | 7.94 | 39.609 | 18 |
| 126 | V 42 | 0.0044 0.0001 0.0195 | 9.06 | 45.739 | 19 |
| 127 | V 43 | 0.0200 0.0002 −0.0002 | 6.89 | 34.576 | 18 |
| 128 | V 43 | 0.0031 0.0198 −0.0002 | 9.13 | 44.300 | 18 |
| 129 | V 43 | 0.0044 0.0001 0.0195 | 9.82 | 49.571 | 18 |
| 130 | V 44 | 0.0200 0.0002 −0.0002 | 7.88 | 39.173 | 18 |
| 131 | V 44 | 0.0031 0.0198 −0.0002 | 7.97 | 39.415 | 18 |
| 132 | V 44 | 0.0044 0.0001 0.0195 | 9.50 | 47.946 | 19 |
| 133 | V 45 | 0.0200 0.0002 −0.0002 | 7.93 | 39.537 | 20 |
| 134 | V 45 | 0.0031 0.0198 −0.0002 | 7.21 | 36.379 | 20 |
| 135 | V 45 | 0.0044 0.0001 0.0195 | 10.35 | 51.755 | 18 |
| 136 | V 46 | 0.0200 0.0002 −0.0002 | 8.87 | 44.329 | 17 |
| 137 | V 46 | 0.0031 0.0198 −0.0002 | 7.06 | 35.314 | 18 |
| 138 | V 46 | 0.0044 0.0001 0.0195 | 10.22 | 50.222 | 20 |
| 139 | V 47 | 0.0200 0.0002 −0.0002 | 8.79 | 43.755 | 17 |
| 140 | V 47 | 0.0031 0.0198 −0.0002 | 6.97 | 34.882 | 17 |
| 141 | V 47 | 0.0044 0.0001 0.0195 | 10.46 | 52.591 | 20 |
| 142 | V 48 | 0.0200 0.0002 −0.0002 | 7.79 | 38.286 | 18 |
| 143 | V 48 | 0.0031 0.0198 −0.0002 | 8.41 | 41.553 | 20 |
| 144 | V 48 | 0.0044 0.0001 0.0195 | 9.09 | 45.350 | 18 |
| 145 | V 49 | 0.0200 0.0002 −0.0002 | 7.43 | 37.116 | 20 |
| 146 | V 49 | 0.0031 0.0198 −0.0002 | 8.13 | 40.192 | 18 |
| 147 | V 49 | 0.0044 0.0001 0.0195 | 9.39 | 47.849 | 18 |
| 148 | Ag 50 | 0.0200 0.0002 −0.0002 | 0.99 | 4.872 | 18 |
| 149 | Ag 50 | 0.0031 0.0198 −0.0002 | 0.92 | 4.191 | 18 |
| 150 | Ag 50 | 0.0044 0.0001 0.0195 | 0.59 | 2.742 | 17 |
| 151 | Ag 51 | 0.0200 0.0002 −0.0002 | 0.96 | 4.736 | 18 |
| 152 | Ag 51 | 0.0031 0.0198 −0.0002 | 0.86 | 4.336 | 18 |
| 153 | Ag 51 | 0.0044 0.0001 0.0195 | 0.50 | 2.603 | 18 |
| 154 | Au 52 | 0.0200 0.0002 −0.0002 | 1.97 | 9.862 | 17 |
| 155 | Au 52 | 0.0031 0.0198 −0.0002 | 1.91 | 9.886 | 18 |
| 156 | Au 52 | 0.0044 0.0001 0.0195 | 4.66 | 22.939 | 18 |
| 157 | Au 53 | 0.0200 0.0002 −0.0002 | 1.97 | 9.743 | 18 |
| 158 | Au 53 | 0.0031 0.0198 −0.0002 | 2.01 | 9.884 | 18 |
| 159 | Au 53 | 0.0044 0.0001 0.0195 | 4.53 | 22.872 | 20 |
| 160 | Au 54 | 0.0200 0.0002 −0.0002 | 3.51 | 17.268 | 18 |
| 161 | Au 54 | 0.0031 0.0198 −0.0002 | 3.48 | 17.116 | 18 |
| 162 | Au 54 | 0.0044 0.0001 0.0195 | 1.35 | 6.843 | 18 |
| 163 | Au 55 | 0.0200 0.0002 −0.0002 | 1.89 | 9.948 | 20 |
| 164 | Au 55 | 0.0031 0.0198 −0.0002 | 1.99 | 9.722 | 18 |
| 165 | Au 55 | 0.0044 0.0001 0.0195 | 4.73 | 24.019 | 18 |
| 166 | Au 56 | 0.0200 0.0002 −0.0002 | 1.92 | 9.704 | 18 |
| 167 | Au 56 | 0.0031 0.0198 −0.0002 | 2.09 | 10.235 | 18 |
| 168 | Au 56 | 0.0044 0.0001 0.0195 | 4.46 | 22.239 | 20 |
| 169 | Au 57 | 0.0200 0.0002 −0.0002 | 3.36 | 16.709 | 18 |
| 170 | Au 57 | 0.0031 0.0198 −0.0002 | 3.44 | 17.120 | 20 |
| 171 | Au 57 | 0.0044 0.0001 0.0195 | 1.53 | 7.406 | 18 |
| 172 | Au 58 | 0.0200 0.0002 −0.0002 | 2.01 | 9.627 | 20 |
| 173 | Au 58 | 0.0031 0.0198 −0.0002 | 1.98 | 10.269 | 18 |
| 174 | Au 58 | 0.0044 0.0001 0.0195 | 4.45 | 22.180 | 18 |
| 175 | Au 59 | 0.0200 0.0002 −0.0002 | 2.07 | 9.939 | 20 |
| 176 | Au 59 | 0.0031 0.0198 −0.0002 | 1.95 | 9.721 | 19 |
| 177 | Au 59 | 0.0044 0.0001 0.0195 | 4.86 | 23.928 | 20 |
| 178 | Au 60 | 0.0200 0.0002 −0.0002 | 3.40 | 16.888 | 18 |
| 179 | Au 60 | 0.0031 0.0198 −0.0002 | 3.44 | 17.002 | 17 |
| 180 | Au 60 | 0.0044 0.0001 0.0195 | 1.39 | 7.287 | 18 |
| 181 | O 1 | −0.0200 −0.0002 0.0002 | 3.39 | 16.816 | 17 |
| 182 | O 1 | −0.0031 −0.0198 0.0002 | 3.99 | 20.879 | 17 |
| 183 | O 1 | −0.0044 −0.0001 −0.0195 | 3.07 | 15.313 | 18 |
| 184 | O 2 | −0.0200 −0.0002 0.0002 | 4.45 | 22.915 | 20 |
| 185 | O 2 | −0.0031 −0.0198 0.0002 | 4.00 | 20.151 | 18 |
| 186 | O 2 | −0.0044 −0.0001 −0.0195 | 2.96 | 15.228 | 20 |
| 187 | O 3 | −0.0200 −0.0002 0.0002 | 3.02 | 15.702 | 18 |
| 188 | O 3 | −0.0031 −0.0198 0.0002 | 2.87 | 14.503 | 20 |
| 189 | O 3 | −0.0044 −0.0001 −0.0195 | 2.73 | 13.466 | 19 |
| 190 | O 4 | −0.0200 −0.0002 0.0002 | 2.79 | 13.341 | 18 |
| 191 | O 4 | −0.0031 −0.0198 0.0002 | 2.78 | 12.953 | 18 |
| 192 | O 4 | −0.0044 −0.0001 −0.0195 | 5.26 | 26.385 | 18 |
| 193 | O 5 | −0.0200 −0.0002 0.0002 | 2.57 | 13.209 | 20 |
| 194 | O 5 | −0.0031 −0.0198 0.0002 | 2.47 | 12.819 | 18 |
| 195 | O 5 | −0.0044 −0.0001 −0.0195 | 4.97 | 24.472 | 20 |
| 196 | O 6 | −0.0200 −0.0002 0.0002 | 3.33 | 15.633 | 20 |
| 197 | O 6 | −0.0031 −0.0198 0.0002 | 2.97 | 14.431 | 20 |
| 198 | O 6 | −0.0044 −0.0001 −0.0195 | 2.77 | 14.025 | 18 |
| 199 | O 7 | −0.0200 −0.0002 0.0002 | 5.08 | 24.335 | 18 |
| 200 | O 7 | −0.0031 −0.0198 0.0002 | 4.31 | 21.241 | 18 |
| 201 | O 7 | −0.0044 −0.0001 −0.0195 | 2.96 | 14.181 | 18 |
| 202 | O 8 | −0.0200 −0.0002 0.0002 | 3.24 | 16.305 | 18 |
| 203 | O 8 | −0.0031 −0.0198 0.0002 | 4.12 | 19.742 | 18 |
| 204 | O 8 | −0.0044 −0.0001 −0.0195 | 3.23 | 16.077 | 20 |
| 205 | O 9 | −0.0200 −0.0002 0.0002 | 2.77 | 14.395 | 20 |
| 206 | O 9 | −0.0031 −0.0198 0.0002 | 2.80 | 14.982 | 18 |
| 207 | O 9 | −0.0044 −0.0001 −0.0195 | 2.68 | 13.421 | 18 |
| 208 | O 10 | −0.0200 −0.0002 0.0002 | 2.51 | 13.262 | 18 |
| 209 | O 10 | −0.0031 −0.0198 0.0002 | 2.79 | 13.371 | 18 |
| 210 | O 10 | −0.0044 −0.0001 −0.0195 | 6.97 | 34.934 | 18 |
| 211 | O 11 | −0.0200 −0.0002 0.0002 | 2.98 | 13.986 | 18 |
| 212 | O 11 | −0.0031 −0.0198 0.0002 | 2.80 | 14.071 | 19 |
| 213 | O 11 | −0.0044 −0.0001 −0.0195 | 6.25 | 31.725 | 17 |
| 214 | O 12 | −0.0200 −0.0002 0.0002 | 3.02 | 14.696 | 18 |
| 215 | O 12 | −0.0031 −0.0198 0.0002 | 3.19 | 15.262 | 18 |
| 216 | O 12 | −0.0044 −0.0001 −0.0195 | 2.84 | 14.242 | 18 |
| 217 | O 13 | −0.0200 −0.0002 0.0002 | 3.95 | 19.331 | 20 |
| 218 | O 13 | −0.0031 −0.0198 0.0002 | 3.77 | 18.385 | 18 |
| 219 | O 13 | −0.0044 −0.0001 −0.0195 | 2.89 | 15.279 | 18 |
| 220 | O 14 | −0.0200 −0.0002 0.0002 | 3.96 | 19.691 | 18 |
| 221 | O 14 | −0.0031 −0.0198 0.0002 | 4.52 | 21.835 | 18 |
| 222 | O 14 | −0.0044 −0.0001 −0.0195 | 3.17 | 16.020 | 18 |
| 223 | O 15 | −0.0200 −0.0002 0.0002 | 2.81 | 14.296 | 18 |
| 224 | O 15 | −0.0031 −0.0198 0.0002 | 2.97 | 16.354 | 19 |
| 225 | O 15 | −0.0044 −0.0001 −0.0195 | 2.71 | 13.265 | 18 |
| 226 | O 16 | −0.0200 −0.0002 0.0002 | 2.12 | 11.300 | 18 |
| 227 | O 16 | −0.0031 −0.0198 0.0002 | 3.67 | 17.384 | 18 |
| 228 | O 16 | −0.0044 −0.0001 −0.0195 | 5.70 | 28.952 | 18 |
| 229 | O 17 | −0.0200 −0.0002 0.0002 | 3.67 | 16.821 | 17 |
| 230 | O 17 | −0.0031 −0.0198 0.0002 | 2.42 | 11.173 | 17 |
| 231 | O 17 | −0.0044 −0.0001 −0.0195 | 6.14 | 29.604 | 18 |
| 232 | O 18 | −0.0200 −0.0002 0.0002 | 2.97 | 14.366 | 18 |
| 233 | O 18 | −0.0031 −0.0198 0.0002 | 2.78 | 13.753 | 20 |
| 234 | O 18 | −0.0044 −0.0001 −0.0195 | 2.50 | 13.125 | 17 |
| 235 | O 19 | −0.0200 −0.0002 0.0002 | 4.51 | 22.775 | 18 |
| 236 | O 19 | −0.0031 −0.0198 0.0002 | 4.87 | 23.415 | 18 |
| 237 | O 19 | −0.0044 −0.0001 −0.0195 | 2.72 | 13.478 | 18 |
| 238 | O 20 | −0.0200 −0.0002 0.0002 | 3.98 | 19.695 | 18 |
| 239 | O 20 | −0.0031 −0.0198 0.0002 | 3.28 | 17.068 | 18 |
| 240 | O 20 | −0.0044 −0.0001 −0.0195 | 3.02 | 15.476 | 18 |
| 241 | O 21 | −0.0200 −0.0002 0.0002 | 3.01 | 15.079 | 18 |
| 242 | O 21 | −0.0031 −0.0198 0.0002 | 2.65 | 13.278 | 20 |
| 243 | O 21 | −0.0044 −0.0001 −0.0195 | 2.91 | 14.082 | 18 |
| 244 | O 22 | −0.0200 −0.0002 0.0002 | 2.85 | 13.983 | 18 |
| 245 | O 22 | −0.0031 −0.0198 0.0002 | 2.42 | 12.870 | 18 |
| 246 | O 22 | −0.0044 −0.0001 −0.0195 | 7.11 | 35.391 | 20 |
| 247 | O 23 | −0.0200 −0.0002 0.0002 | 2.94 | 14.841 | 18 |
| 248 | O 23 | −0.0031 −0.0198 0.0002 | 3.29 | 16.366 | 18 |
| 249 | O 23 | −0.0044 −0.0001 −0.0195 | 6.06 | 30.037 | 18 |
| 250 | O 24 | −0.0200 −0.0002 0.0002 | 2.77 | 13.913 | 18 |
| 251 | O 24 | −0.0031 −0.0198 0.0002 | 3.04 | 15.146 | 17 |
| 252 | O 24 | −0.0044 −0.0001 −0.0195 | 2.82 | 14.759 | 18 |
| 253 | O 25 | −0.0200 −0.0002 0.0002 | 4.00 | 20.749 | 18 |
| 254 | O 25 | −0.0031 −0.0198 0.0002 | 3.63 | 17.574 | 18 |
| 255 | O 25 | −0.0044 −0.0001 −0.0195 | 3.04 | 14.675 | 18 |
| 256 | O 26 | −0.0200 −0.0002 0.0002 | 4.42 | 21.480 | 18 |
| 257 | O 26 | −0.0031 −0.0198 0.0002 | 4.34 | 22.153 | 18 |
| 258 | O 26 | −0.0044 −0.0001 −0.0195 | 2.85 | 14.454 | 20 |
| 259 | O 27 | −0.0200 −0.0002 0.0002 | 2.78 | 14.044 | 20 |
| 260 | O 27 | −0.0031 −0.0198 0.0002 | 2.72 | 13.388 | 17 |
| 261 | O 27 | −0.0044 −0.0001 −0.0195 | 2.62 | 12.380 | 18 |
| 262 | O 28 | −0.0200 −0.0002 0.0002 | 3.32 | 17.023 | 19 |
| 263 | O 28 | −0.0031 −0.0198 0.0002 | 2.10 | 11.039 | 18 |
| 264 | O 28 | −0.0044 −0.0001 −0.0195 | 6.37 | 32.001 | 18 |
| 265 | O 29 | −0.0200 −0.0002 0.0002 | 2.32 | 11.448 | 18 |
| 266 | O 29 | −0.0031 −0.0198 0.0002 | 3.26 | 17.073 | 18 |
| 267 | O 29 | −0.0044 −0.0001 −0.0195 | 5.44 | 26.973 | 18 |
| 268 | O 30 | −0.0200 −0.0002 0.0002 | 2.92 | 14.215 | 18 |
| 269 | O 30 | −0.0031 −0.0198 0.0002 | 3.46 | 16.283 | 18 |
| 270 | O 30 | −0.0044 −0.0001 −0.0195 | 2.75 | 13.881 | 18 |
| 271 | O 31 | −0.0200 −0.0002 0.0002 | 4.20 | 20.721 | 18 |
| 272 | O 31 | −0.0031 −0.0198 0.0002 | 4.64 | 23.196 | 18 |
| 273 | O 31 | −0.0044 −0.0001 −0.0195 | 3.03 | 15.064 | 18 |
| 274 | O 32 | −0.0200 −0.0002 0.0002 | 3.60 | 18.538 | 20 |
| 275 | O 32 | −0.0031 −0.0198 0.0002 | 3.40 | 17.663 | 18 |
| 276 | O 32 | −0.0044 −0.0001 −0.0195 | 3.43 | 16.188 | 18 |
| 277 | O 33 | −0.0200 −0.0002 0.0002 | 2.77 | 13.784 | 18 |
| 278 | O 33 | −0.0031 −0.0198 0.0002 | 2.96 | 14.974 | 17 |
| 279 | O 33 | −0.0044 −0.0001 −0.0195 | 2.87 | 13.994 | 17 |
| 280 | O 34 | −0.0200 −0.0002 0.0002 | 2.91 | 14.262 | 20 |
| 281 | O 34 | −0.0031 −0.0198 0.0002 | 3.13 | 15.821 | 17 |
| 282 | O 34 | −0.0044 −0.0001 −0.0195 | 6.44 | 32.916 | 17 |
| 283 | O 35 | −0.0200 −0.0002 0.0002 | 2.93 | 14.635 | 18 |
| 284 | O 35 | −0.0031 −0.0198 0.0002 | 2.95 | 13.552 | 18 |
| 285 | O 35 | −0.0044 −0.0001 −0.0195 | 6.28 | 32.196 | 18 |
| 286 | O 36 | −0.0200 −0.0002 0.0002 | 2.92 | 15.404 | 17 |
| 287 | O 36 | −0.0031 −0.0198 0.0002 | 2.68 | 13.624 | 20 |
| 288 | O 36 | −0.0044 −0.0001 −0.0195 | 2.83 | 14.903 | 18 |
| 289 | K 37 | −0.0200 −0.0002 0.0002 | 0.83 | 4.148 | 18 |
| 290 | K 37 | −0.0031 −0.0198 0.0002 | 0.88 | 4.393 | 18 |
| 291 | K 37 | −0.0044 −0.0001 −0.0195 | 0.59 | 2.889 | 20 |
| 292 | V 38 | −0.0200 −0.0002 0.0002 | 6.93 | 34.612 | 18 |
| 293 | V 38 | −0.0031 −0.0198 0.0002 | 9.19 | 44.352 | 18 |
| 294 | V 38 | −0.0044 −0.0001 −0.0195 | 9.87 | 49.496 | 17 |
| 295 | V 39 | −0.0200 −0.0002 0.0002 | 8.08 | 40.643 | 18 |
| 296 | V 39 | −0.0031 −0.0198 0.0002 | 7.88 | 39.608 | 19 |
| 297 | V 39 | −0.0044 −0.0001 −0.0195 | 9.02 | 45.783 | 20 |
| 298 | V 40 | −0.0200 −0.0002 0.0002 | 7.79 | 39.507 | 18 |
| 299 | V 40 | −0.0031 −0.0198 0.0002 | 7.12 | 36.486 | 19 |
| 300 | V 40 | −0.0044 −0.0001 −0.0195 | 10.35 | 51.761 | 18 |
| 301 | V 41 | −0.0200 −0.0002 0.0002 | 7.79 | 39.040 | 20 |
| 302 | V 41 | −0.0031 −0.0198 0.0002 | 7.86 | 39.331 | 18 |
| 303 | V 41 | −0.0044 −0.0001 −0.0195 | 9.58 | 47.992 | 19 |
| 304 | V 42 | −0.0200 −0.0002 0.0002 | 8.05 | 40.053 | 19 |
| 305 | V 42 | −0.0031 −0.0198 0.0002 | 7.80 | 39.128 | 18 |
| 306 | V 42 | −0.0044 −0.0001 −0.0195 | 9.55 | 47.417 | 18 |
| 307 | V 43 | −0.0200 −0.0002 0.0002 | 7.04 | 35.050 | 19 |
| 308 | V 43 | −0.0031 −0.0198 0.0002 | 8.66 | 44.733 | 17 |
| 309 | V 43 | −0.0044 −0.0001 −0.0195 | 9.65 | 47.904 | 20 |
| 310 | V 44 | −0.0200 −0.0002 0.0002 | 7.51 | 37.844 | 20 |
| 311 | V 44 | −0.0031 −0.0198 0.0002 | 7.52 | 38.081 | 18 |
| 312 | V 44 | −0.0044 −0.0001 −0.0195 | 10.31 | 51.135 | 18 |
| 313 | V 45 | −0.0200 −0.0002 0.0002 | 8.18 | 41.011 | 17 |
| 314 | V 45 | −0.0031 −0.0198 0.0002 | 7.54 | 37.429 | 17 |
| 315 | V 45 | −0.0044 −0.0001 −0.0195 | 9.69 | 48.453 | 17 |
| 316 | V 46 | −0.0200 −0.0002 0.0002 | 8.71 | 43.696 | 17 |
| 317 | V 46 | −0.0031 −0.0198 0.0002 | 6.97 | 34.848 | 18 |
| 318 | V 46 | −0.0044 −0.0001 −0.0195 | 10.30 | 52.439 | 18 |
| 319 | V 47 | −0.0200 −0.0002 0.0002 | 8.77 | 44.090 | 18 |
| 320 | V 47 | −0.0031 −0.0198 0.0002 | 7.10 | 35.483 | 18 |
| 321 | V 47 | −0.0044 −0.0001 −0.0195 | 10.10 | 50.255 | 18 |
| 322 | V 48 | −0.0200 −0.0002 0.0002 | 7.33 | 37.304 | 19 |
| 323 | V 48 | −0.0031 −0.0198 0.0002 | 7.94 | 40.190 | 18 |
| 324 | V 48 | −0.0044 −0.0001 −0.0195 | 9.53 | 47.840 | 20 |
| 325 | V 49 | −0.0200 −0.0002 0.0002 | 7.64 | 38.286 | 18 |
| 326 | V 49 | −0.0031 −0.0198 0.0002 | 8.21 | 41.541 | 20 |
| 327 | V 49 | −0.0044 −0.0001 −0.0195 | 9.18 | 45.146 | 18 |
| 328 | Ag 50 | −0.0200 −0.0002 0.0002 | 0.96 | 4.901 | 18 |
| 329 | Ag 50 | −0.0031 −0.0198 0.0002 | 0.75 | 4.294 | 18 |
| 330 | Ag 50 | −0.0044 −0.0001 −0.0195 | 0.47 | 2.676 | 18 |
| 331 | Ag 51 | −0.0200 −0.0002 0.0002 | 0.93 | 4.847 | 18 |
| 332 | Ag 51 | −0.0031 −0.0198 0.0002 | 0.87 | 4.432 | 18 |
| 333 | Ag 51 | −0.0044 −0.0001 −0.0195 | 0.54 | 2.708 | 18 |
| 334 | Au 52 | −0.0200 −0.0002 0.0002 | 1.97 | 9.848 | 17 |
| 335 | Au 52 | −0.0031 −0.0198 0.0002 | 2.02 | 9.837 | 18 |
| 336 | Au 52 | −0.0044 −0.0001 −0.0195 | 4.48 | 22.785 | 17 |
| 337 | Au 53 | −0.0200 −0.0002 0.0002 | 1.93 | 9.830 | 18 |
| 338 | Au 53 | −0.0031 −0.0198 0.0002 | 1.91 | 9.767 | 18 |
| 339 | Au 53 | −0.0044 −0.0001 −0.0195 | 4.63 | 22.983 | 17 |
| 340 | Au 54 | −0.0200 −0.0002 0.0002 | 3.41 | 17.323 | 18 |
| 341 | Au 54 | −0.0031 −0.0198 0.0002 | 3.37 | 17.227 | 17 |
| 342 | Au 54 | −0.0044 −0.0001 −0.0195 | 1.38 | 6.869 | 18 |
| 343 | Au 55 | −0.0200 −0.0002 0.0002 | 2.07 | 9.878 | 18 |
| 344 | Au 55 | −0.0031 −0.0198 0.0002 | 1.90 | 9.774 | 19 |
| 345 | Au 55 | −0.0044 −0.0001 −0.0195 | 4.84 | 23.912 | 17 |
| 346 | Au 56 | −0.0200 −0.0002 0.0002 | 1.97 | 9.777 | 18 |
| 347 | Au 56 | −0.0031 −0.0198 0.0002 | 1.99 | 10.194 | 20 |
| 348 | Au 56 | −0.0044 −0.0001 −0.0195 | 4.44 | 22.244 | 18 |
| 349 | Au 57 | −0.0200 −0.0002 0.0002 | 3.33 | 16.791 | 18 |
| 350 | Au 57 | −0.0031 −0.0198 0.0002 | 3.40 | 17.085 | 18 |
| 351 | Au 57 | −0.0044 −0.0001 −0.0195 | 1.42 | 7.315 | 18 |
| 352 | Au 58 | −0.0200 −0.0002 0.0002 | 1.88 | 9.806 | 18 |
| 353 | Au 58 | −0.0031 −0.0198 0.0002 | 2.08 | 10.133 | 18 |
| 354 | Au 58 | −0.0044 −0.0001 −0.0195 | 4.42 | 22.176 | 17 |
| 355 | Au 59 | −0.0200 −0.0002 0.0002 | 1.89 | 9.879 | 17 |
| 356 | Au 59 | −0.0031 −0.0198 0.0002 | 1.97 | 9.839 | 18 |
| 357 | Au 59 | −0.0044 −0.0001 −0.0195 | 4.71 | 23.964 | 18 |
| 358 | Au 60 | −0.0200 −0.0002 0.0002 | 3.32 | 16.759 | 17 |
| 359 | Au 60 | −0.0031 −0.0198 0.0002 | 3.37 | 17.096 | 17 |
| 360 | Au 60 | −0.0044 −0.0001 −0.0195 | 1.54 | 7.384 | 17 |

## The run that the report quotes

```
DAV:  12    -0.996404497076E+03    0.14676E-02   -0.51607E-03 10464   0.446E-01    0.249E-01
DAV:  13    -0.996404714321E+03   -0.21725E-03   -0.12562E-03 10216   0.290E-01    0.245E-01
DAV:  14    -0.996404531523E+03    0.18280E-03   -0.66253E-04 10424   0.146E-01    0.120E-01
DAV:  15    -0.996404483159E+03    0.48365E-04   -0.27192E-04 10136   0.104E-01    0.262E-02
DAV:  16    -0.996404487734E+03   -0.45755E-05   -0.67479E-05  9112   0.605E-02    0.244E-02
DAV:  17    -0.996404487593E+03    0.14131E-06   -0.20101E-05  7696   0.284E-02    0.184E-02
DAV:  18    -0.996404489057E+03   -0.14638E-05   -0.38194E-06  4720   0.225E-02
   1 F= -.99640449E+03 E0= -.99640449E+03  d E =-.109674E-74
```

```
  FREE ENERGIE OF THE ION-ELECTRON SYSTEM (eV)
  ---------------------------------------------------
  free  energy   TOTEN  =      -996.40448906 eV

  energy  without entropy=     -996.40448906  energy(sigma->0) =     -996.40448906
 POSITION                                       TOTAL-FORCE (eV/Angst)
 -----------------------------------------------------------------------------------
      3.60907      6.87734      1.26429         0.002926     -0.007883      0.001298
      4.13641      0.08974      4.49820        -0.013557     -0.000457      0.004589
      3.76542      4.44470      2.55177        -0.006477     -0.000502      0.006001
      4.86216      0.61563     11.68247         0.014208      0.010465      0.011074
      4.03817      2.29513      0.85499        -0.000184     -0.001249      0.007520
      6.44257      6.80755      9.90372         0.016113     -0.000263     -0.008557
      4.76378      2.82334      8.03564        -0.012186     -0.009688     -0.081647
      6.59778      4.37553     11.19117        -0.002271      0.007230      0.001545
      4.41070      0.22850      8.68244        -0.037459      0.023891     -0.054600
      3.64396      4.36416      5.80054        -0.009713      0.002264      0.007593
      6.56379      6.88645      6.65702         0.007830     -0.005564     -0.025540
      4.49168      2.68511      3.85522         0.002329      0.005224      0.006201
      6.13936      4.06241      1.33179         0.005945      0.006006     -0.009090
      7.91698      5.54798      4.56051         0.005517      0.009998     -0.000762
      6.10025      1.67562      2.55573        -0.002676     -0.016158      0.007130
      8.37860      6.39481     11.67364        -0.004560      0.012629      0.003608
      7.53508      8.05985      0.67221         0.017929      0.009158      0.009909
      9.10889      4.29500     10.08513         0.007264      0.004794     -0.015032
      8.35573      8.44323      7.99068         0.005470      0.011897     -0.003877
      8.85394      1.79469     11.16981        -0.008959     -0.007811      0.003261
      8.10124      5.81647      8.63882         0.003722     -0.003506      0.003058
      6.04963      1.53997      5.77686        -0.000176     -0.009939      0.006813
      8.92599      4.04957      6.78248        -0.003280     -0.002683     -0.013432
      8.04688      8.16331      3.69055         0.000032     -0.002036     -0.000309
      8.46835      1.19113      1.28173        -0.006014      0.007610      0.008517
      1.85405      2.80943      4.46222         0.005117     -0.011623      0.004454
      9.51703      7.03302      2.28569        -0.002399      0.000833      0.013526
     11.09159      3.27263     11.70161        -0.003178      0.000289      0.011553
      1.83116      4.85562      0.78218         0.003685     -0.005395      0.004280
      2.80179      1.23756      9.98118         0.018417      0.031956     -0.112435
     10.71401      5.78329      7.81178         0.003899      0.002992     -0.005595
      4.06913      7.19234     11.12337        -0.011318     -0.017684      0.018850
     10.58530      3.17030      8.68286         0.011007     -0.020601     -0.056640
      9.70307      7.28223      5.59124         0.010152      0.005025      0.011570
      2.84892      1.36996      6.76193        -0.191529     -0.116438     -0.621242
      2.11121      5.43952      3.81872        -0.010939      0.000328      0.000247
      7.89132      5.62573     -0.11859         0.000759     -0.000304     -0.003182
      2.52500      5.75586      1.94156         0.000370      0.013270     -0.006918
      5.27666      8.19329     10.45600        -0.035785      0.062810     -0.047693
      3.44721      1.80342      8.22667         0.270580      0.121090      1.004839
      3.11137      3.90072      4.29555         0.004681      0.010554     -0.018321
      4.93319      3.06040      2.00001        -0.000587     -0.003423     -0.001891
      7.68298      5.49631     10.51413        -0.003126     -0.015903     -0.005094
      7.09832      7.35263      8.16032        -0.020708      0.010664      0.025697
      5.44940      1.10915      4.29065         0.010839      0.006469     -0.017307
      7.20230      0.25826      1.93162        -0.003456      0.000376     -0.015327
     10.11786      2.73132     10.52149         0.047843     -0.050026     -0.022485
      9.53208      4.66157      8.20091        -0.009568     -0.000856      0.018620
      9.09836      6.67059      4.17193        -0.006582     -0.009843     -0.012289
      6.97314      0.21560     12.55742        -0.000765     -0.003668     -0.005559
      1.92604      2.69549     -0.02065        -0.002664     -0.001133     -0.005438
      4.52790      7.72588      2.81523        -0.002030      0.001686     -0.007569
      5.68005      3.52801      9.63936        -0.011558     -0.011202      0.001792
      5.10406      5.62545      6.22822        -0.000654     -0.003287      0.003071
      7.03460      4.78884      2.96502         0.004309     -0.004059      0.000160
      7.89399      0.95324      9.64332         0.001580     -0.001214      0.001380
      7.51129      2.77228      6.27916        -0.002782      0.001139     -0.000407
      1.00756      1.95511      2.89094        -0.005589      0.001442     -0.003436
      3.17424      6.46515      9.49039        -0.002701      0.002307      0.000296
      9.80859      0.21742      6.17513        -0.047092     -0.039997     -0.026781
 -----------------------------------------------------------------------------------
    total drift:                               -0.003490     -0.001260      0.005562
```

## Frequencies at the wave vectors that the supercell holds, in THz

Further known sources of error: the phonons' missing dipole–dipole term.
